# Local structure and the atoms' vibrations: Cs15Na3Nb2V2AsPO24, polymorph S236

The nominal charges in Cs15Na3Nb2V2AsPO24 are Cs +1, Na +1, Nb +5, V +5, As +5, P +5 and O -2.

Local structure and the atoms' vibrations of polymorph S236: near contacts, from the learned potential's harmonic phonons
| Pair | Contacts in the primitive cell | Mean length (Å) | Static variance (Å²) | Thermal σ² at 20 K (Å²) | At 300 K | Range of lengths (Å) | Range of σ² at 300 K |
| --- | --- | --- | --- | --- | --- | --- | --- |
| Na–O | 13 | 2.338 | 0.0173 | 0.0067 | 0.0188 | 2.216 to 2.691 | 0.0092 to 0.0632 |
| P–O | 4 | 1.549 | 0.0000 | 0.0016 | 0.0017 | 1.547 to 1.551 | 0.0016 to 0.0017 |
| V–O | 8 | 1.723 | 0.0001 | 0.0017 | 0.0019 | 1.707 to 1.739 | 0.0018 to 0.0019 |
| As–O | 4 | 1.695 | 0.0000 | 0.0016 | 0.0017 | 1.692 to 1.701 | 0.0017 to 0.0017 |
| Nb–O | 8 | 1.849 | 0.0001 | 0.0016 | 0.0018 | 1.835 to 1.863 | 0.0017 to 0.0018 |
| Cs–O | 117 | 3.236 | 0.0607 | 0.0083 | 0.0422 | 2.856 to 3.829 | 0.0138 to 0.1191 |
| Cs–Na | 11 | 3.424 | 0.0124 | 0.0059 | 0.0256 | 3.291 to 3.628 | 0.0182 to 0.0386 |
| Cs–P | 5 | 3.677 | 0.0128 | 0.0038 | 0.0195 | 3.506 to 3.841 | 0.0133 to 0.0271 |

The atoms' vibrations in S236, where β is the reduced partition function ratio for a nominal isotope one unit heavier than the element's mean mass
| Element | Kinetic energy at 300 K (meV) | Mean force constant (N/m) | 1000 ln β per mass unit at 300 K | At 600 K |
| --- | --- | --- | --- | --- |
| O | 53.21 | 218 | 32.85 | 9.29 |
| Na | 42.11 | 62 | 5.38 | 1.37 |
| P | 69.66 | 987 | 37.36 | 11.21 |
| V | 55.12 | 792 | 12.17 | 3.46 |
| As | 50.28 | 807 | 5.86 | 1.65 |
| Nb | 47.76 | 770 | 3.70 | 1.03 |
| Cs | 39.18 | 42 | 0.11 | 0.03 |

Limits and warnings
The motion is harmonic, so the peaks are symmetric. These values have no error bar of their own. In a shaken cell the potential's harmonic forces are 1.01 times r²SCAN+rVV10's, and σ² goes as the inverse square root of that ratio when cold and as its inverse when hot.
With the force constants interpolated between the supercell's own wave vectors, S236 has imaginary modes down to 0.05i THz, which are left out of any sum that meets them. They may be artefacts of that interpolation.
In S236 42% of the rms force at 300 K isn't harmonic, so its values at that temperature and above are rough.
No separate long-range electric term is added to the phonons, so the splitting of longitudinal from transverse optical modes is missing at Γ and rough near it.
The Cs–O shell has no clear end, as the next distance after 3.829 Å is 4.013 Å.
The list of Cs–Na contacts stops at a gap after 3.628 Å. The next, at 3.831 Å, is still a close one, so the count doesn't give the coordination number.

Wall time and hardware
The phonons, the pair distributions and the neutron spectra together, in the learned potential, for S236 (48 atoms in the cell): 64 s on one H100 and 20 CPU cores, both shared with up to five other calculations.
